# Field gradients and hyperfine fields at the nuclei: NaCuAgAuO2, polymorph F1 (part 1 of 2)

The nominal charges in NaCuAgAuO2 are Na +1, Cu +1, Ag +1, Au +1 and O -2.

A nucleus with a spin above 1/2 isn't spherical, so its energy depends on its direction in the gradient of the electric field at its site. That gradient is a traceless tensor, zero at a cubic site, and comes mostly from the atom's own p and d electrons close to the nucleus. It is therefore a sensitive mark of how a site is bonded. Its principal values are ordered so that |Vxx| ≤ |Vyy| ≤ |Vzz|, and it is described by Vzz and the asymmetry η = |Vxx − Vyy|/|Vzz|. The sign of Vzz means little where η is near 1.

VASP finds the tensor from the all-electron density that the PAW method rebuilds inside each atom. The structures are held as they were relaxed in r²SCAN+rVV10, and the dispersion term, which hardly touches the density, is left out here. Each run is made in r²SCAN and again in LAK, a meta-GGA of another design, and the difference is the error bar. Each functional has its own zero of total energy, so the two energies can't be compared. The bar shows how far a value hangs on the functional, and leaves out the error of the structure, vibrations and spin–orbit coupling. Like atoms' values are averaged. A gradient under 0.005×10²¹ V/m² is within the numerical noise, and gets no η or coupling. 

The coupling C_Q = eQVzz/h sets the levels of H = h C_Q [3Iz² − I(I + 1) + η(Ix² − Iy²)]/(4I(2I − 1)), whose transitions in no magnetic field are the lines of quadrupole resonance. Nuclear constants, which are inputs: ¹⁷O, spin 5/2, Q = -25.6 mb; ²³Na, spin 3/2, Q = 104 mb; ⁶³Cu, spin 3/2, Q = -220 mb; ¹⁹⁷Au, spin 3/2, Q = 547 mb. The usual NMR nuclei of Ag have no quadrupole moment, so their gradients split no NMR line.

In a magnet, the spin density at and around a nucleus gives it a field. The contact part has a share from the valence electrons and one from the core, which their exchange polarises. VASP estimates the core's share afterwards, and in PBE whatever the valence's functional. The field at an ion with a large moment also hangs strongly on how exchange is treated, so it is far less sure than the change between two meta-GGAs says. The core here is only what the PAW file freezes, so a semicore s shell that the file treats as valence counts in the valence share. The two shares have opposite signs at an ion with a large moment. The dipolar part, from the spin density round the nucleus, is a traceless tensor, of which the principal value of largest size is given. The orbital part is left out.

Orderings of polymorph F1: F1-1, P21/m, 24 atoms, standing for orderings with 85% of the polymorph's weight at 300 K; F1-19, P1, 48 atoms, standing for orderings with 13% of the polymorph's weight at 300 K. Taken as metals: NaCuAgAuO2, AgAu.

Spins in F1-1 are parallel (ferromagnetic), as relaxed, which need not be the lowest order; in F1-19 are parallel (ferromagnetic), as relaxed, which need not be the lowest order. No phase here has a Hubbard U.

For reference, NaCuO2 and AgAu are relaxed in the same way and put through the same calculation. They made up the lowest mixture of competing phases at 0 K in the learned potential of the structure search. DFT may favour another mixture, so a sample that split could hold other phases, with other spectra.

## NaCuAgAuO2, polymorph F1, ordering F1-1

Within 0.02 Å its space group is P21/m, and its cell of 24 atoms has these vectors in Å, which fix x, y and z: a₁ = (0.0000, -2.8132, 0.0000); a₂ = (-5.9946, 0.0000, 0.0023); a₃ = (0.2098, 0.0000, -18.7550). Each atom's number in VASP's tables for this cell (a supercell has its own), its site and its fractional coordinates are:

```
  1 O1    0.25000 0.18739 0.27558
  2 O2    0.75000 0.93377 0.42200
  3 O2    0.25000 0.06623 0.57800
  4 O1    0.75000 0.81260 0.72442
  5 O3    0.25000 0.61086 0.28869
  6 O4    0.75000 0.33202 0.44286
  7 O4    0.25000 0.66797 0.55714
  8 O3    0.75000 0.38914 0.71131
  9 Na1   0.25000 0.09526 0.69860
 10 Na1   0.75000 0.90474 0.30140
 11 Na2   0.25000 0.62966 0.42970
 12 Na2   0.75000 0.37034 0.57030
 13 Cu1   0.75000 0.39856 0.28356
 14 Cu2   0.25000 0.13319 0.43296
 15 Cu1   0.25000 0.60144 0.71644
 16 Cu2   0.75000 0.86681 0.56704
 17 Ag1   0.75000 0.87601 0.84026
 18 Ag1   0.25000 0.12399 0.15974
 19 Ag2   0.75000 0.36494 0.83456
 20 Ag2   0.25000 0.63506 0.16544
 21 Au1   0.25000 0.12695 0.94466
 22 Au1   0.75000 0.87305 0.05534
 23 Au2   0.25000 0.61908 0.94374
 24 Au2   0.75000 0.38092 0.05626
```

| Site | Atoms in the cell | Neighbours (within 1.2 times either atom's nearest, as they are or scaled by covalent radii, with no atom but hydrogen between; a cation among anions lists only those) |
| --- | --- | --- |
| O1 | 2 | 2 Cu at 1.90 Å; 1 Ag at 2.20 Å; 2 Na at 2.26 Å |
| O2 | 2 | 2 Cu at 1.86 Å; 3 Na at 2.27–2.31 Å |
| O3 | 2 | 2 Cu at 1.90 Å; 2 Na at 2.26 Å; 1 Ag at 2.32 Å; 1 Na at 2.65 Å |
| O4 | 2 | 2 Cu at 1.85 Å; 3 Na at 2.29–2.40 Å |
| Na1 | 2 | 5 O at 2.26–2.27 Å |
| Na2 | 2 | 6 O at 2.29–2.65 Å |
| Cu1 | 2 | 4 O at 1.90 Å |
| Cu2 | 2 | 4 O at 1.85 Å |
| Ag1 | 2 | 1 O at 2.20 Å |
| Ag2 | 2 | 1 O at 2.32 Å |
| Au1 | 2 | 8 Au at 2.81–3.04 Å; 4 Ag at 2.83–2.89 Å |
| Au2 | 2 | 8 Au at 2.81–3.04 Å; 4 Ag at 2.86–2.90 Å |

The main run is in r²SCAN, on a 15×7×3 mesh of k-points. Its settings, its last cycles and its gradients are:

```
ENCUT = 600
LASPH = True
EDIFF = 4.8e-06
ISMEAR = 0
SIGMA = 0.1
ISPIN = 2
METAGGA = R2SCAN
LEFG = True
LHYPERFINE = True
NGYROMAG = 1 1 1 1 1

       N       E                     dE             d eps       ncg     rms          rms(c)
DAV:  20    -0.400707830906E+03    0.18113E-04   -0.91342E-05112095   0.267E-01    0.202E-02
DAV:  21    -0.400707838945E+03   -0.80396E-05   -0.12980E-05 53355   0.940E-02    0.929E-03
DAV:  22    -0.400707841676E+03   -0.27304E-05   -0.86644E-06 52095   0.517E-02
   1 F= -.40070784E+03 E0= -.40069551E+03  d E =-.246691E-01  mag=     1.4292

Electric field gradients (V/A^2)
---------------------------------------------------------------------
 ion       V_xx      V_yy      V_zz      V_xy      V_xz      V_yz
---------------------------------------------------------------------
   1     -24.369    37.431   -13.062     0.000    24.138    -0.000
   2      40.095    71.523  -111.619     0.000    26.567     0.000
   3      40.095    71.523  -111.619     0.000    26.567     0.000
   4     -24.369    37.431   -13.062    -0.000    24.138     0.000
   5     -26.637    39.550   -12.913     0.000    -5.911     0.000
   6      37.090    73.170  -110.260     0.000    26.458    -0.000
   7      37.090    73.170  -110.260    -0.000    26.458    -0.000
   8     -26.637    39.550   -12.913    -0.000    -5.911    -0.000
   9     -12.417     4.209     8.208    -0.000     1.026    -0.000
  10     -12.417     4.209     8.208    -0.000     1.026     0.000
  11     -11.246     6.920     4.326     0.000     1.210     0.000
  12     -11.246     6.920     4.326    -0.000     1.210     0.000
  13      24.198    13.701   -37.900     0.000     7.151     0.000
  14      83.940    51.542  -135.482     0.000    36.248     0.000
  15      24.198    13.701   -37.900    -0.000     7.151     0.000
  16      83.940    51.542  -135.482     0.000    36.248    -0.000
  17      58.725    48.772  -107.497     0.000   -29.698    -0.000
  18      58.725    48.772  -107.497     0.000   -29.698    -0.000
  19      48.018    36.105   -84.124    -0.000    12.099    -0.000
  20      48.018    36.105   -84.124     0.000    12.099    -0.000
  21      39.965   -63.591    23.626    -0.000    -5.628    -0.000
  22      39.965   -63.591    23.626    -0.000    -5.628    -0.000
  23      22.173   -65.596    43.423     0.000    -0.063    -0.000
  24      22.173   -65.596    43.423     0.000    -0.063     0.000
```

For an error bar it is repeated in LAK, on a 15×7×3 mesh of k-points. Its settings, its last cycles and its gradients are:

```
ENCUT = 600
LASPH = True
EDIFF = 4.8e-06
ISMEAR = 0
SIGMA = 0.1
ISPIN = 2
METAGGA = LAK
LEFG = True
LHYPERFINE = True
NGYROMAG = 1 1 1 1 1

       N       E                     dE             d eps       ncg     rms          rms(c)
DAV:  22     0.327495972673E+03   -0.95013E-05   -0.44082E-06 43995   0.485E-02    0.854E-03
DAV:  23     0.327495967075E+03   -0.55977E-05   -0.37144E-06 43605   0.356E-02    0.571E-03
DAV:  24     0.327495966936E+03   -0.13842E-06   -0.31102E-06 41385   0.389E-02
   1 F= 0.32749597E+03 E0= 0.32750707E+03  d E =-.222123E-01  mag=     1.4840

Electric field gradients (V/A^2)
---------------------------------------------------------------------
 ion       V_xx      V_yy      V_zz      V_xy      V_xz      V_yz
---------------------------------------------------------------------
   1     -24.936    35.189   -10.253     0.000    21.701    -0.000
   2      38.430    69.063  -107.492     0.000    25.662    -0.000
   3      38.430    69.063  -107.492     0.000    25.662     0.000
   4     -24.936    35.189   -10.253    -0.000    21.701     0.000
   5     -27.720    36.838    -9.118     0.000    -5.501     0.000
   6      35.405    70.620  -106.025     0.000    24.930    -0.000
   7      35.405    70.620  -106.025    -0.000    24.930    -0.000
   8     -27.720    36.838    -9.118    -0.000    -5.501    -0.000
   9     -12.700     3.455     9.246    -0.000     1.349    -0.000
  10     -12.700     3.455     9.246    -0.000     1.349     0.000
  11     -10.441     6.511     3.930     0.000     1.399     0.000
  12     -10.441     6.511     3.930    -0.000     1.399     0.000
  13      26.662    13.216   -39.878     0.000     7.291     0.000
  14      93.885    58.401  -152.286    -0.000    40.504     0.000
  15      26.662    13.216   -39.878    -0.000     7.291     0.000
  16      93.885    58.401  -152.286     0.000    40.504    -0.000
  17      64.928    59.393  -124.321     0.000   -33.332    -0.000
  18      64.928    59.393  -124.321    -0.000   -33.332    -0.000
  19      53.920    45.232   -99.152    -0.000    13.711    -0.000
  20      53.920    45.232   -99.152     0.000    13.711    -0.000
  21      36.837   -62.757    25.920    -0.000    -4.126    -0.000
  22      36.837   -62.757    25.920    -0.000    -4.126    -0.000
  23      18.591   -68.005    49.414    -0.000    -0.683     0.000
  24      18.591   -68.005    49.414     0.000    -0.683     0.000
```

In r²SCAN, every nucleus was given a gyromagnetic ratio of 1 MHz/T, so a coupling in MHz, times half of the cell's moment of 1.429 μB, is a field in tesla.

```
Fermi contact (isotropic) hyperfine coupling parameter (MHz)
 -------------------------------------------------------------
  ion      A_pw      A_1PS     A_1AE     A_1c      A_tot
 -------------------------------------------------------------
   1       2.465     2.464    12.310    -1.986    12.312
   2       0.004     0.004     0.035    -0.002     0.035
   3       0.004     0.004     0.035    -0.002     0.035
   4       2.465     2.464    12.310    -1.986    12.312
   5       2.555     2.553    11.894    -2.110    11.896
   6      -0.033    -0.033    -0.282     0.019    -0.282
   7      -0.033    -0.033    -0.282     0.019    -0.282
   8       2.555     2.553    11.894    -2.110    11.896
   9       0.050     0.050     1.441    -0.047     1.441
  10       0.050     0.050     1.441    -0.047     1.441
  11      -0.001    -0.001    -0.063     0.002    -0.063
  12      -0.001    -0.001    -0.063     0.002    -0.063
  13      12.329    12.317     5.872   -24.533     5.884
  14      -0.070    -0.070     0.030     0.142     0.030
  15      12.329    12.317     5.872   -24.533     5.884
  16      -0.070    -0.070     0.030     0.142     0.030
  17       0.061     0.061     1.058    -0.062     1.058
  18       0.061     0.061     1.058    -0.062     1.058
  19       0.030     0.030    -0.255    -0.035    -0.255
  20       0.030     0.030    -0.255    -0.035    -0.255
  21       0.012     0.012     2.839     0.017     2.839
  22       0.012     0.012     2.839     0.017     2.839
  23       0.003     0.003     0.425     0.003     0.425
  24       0.003     0.003     0.425     0.003     0.425

Dipolar hyperfine coupling parameters (MHz)
 ---------------------------------------------------------------------
  ion      A_xx      A_yy      A_zz      A_xy      A_xz      A_yz
 ---------------------------------------------------------------------
   1       3.607    -1.282    -2.325     0.000     0.156    -0.000
   2      -0.031    -0.034     0.065    -0.000    -0.075    -0.000
   3      -0.031    -0.034     0.065    -0.000    -0.075    -0.000
   4       3.607    -1.282    -2.325     0.000     0.156    -0.000
   5       3.690    -1.204    -2.486     0.000     0.608    -0.000
   6      -0.035     0.007     0.028    -0.000    -0.015    -0.000
   7      -0.035     0.007     0.028    -0.000    -0.015    -0.000
   8       3.690    -1.204    -2.486     0.000     0.608    -0.000
   9       0.231     0.065    -0.296     0.000    -0.039    -0.000
  10       0.231     0.065    -0.296     0.000    -0.039    -0.000
  11      -0.029    -0.023     0.051     0.000     0.021     0.000
  12      -0.029    -0.023     0.051     0.000     0.021     0.000
  13      10.501    11.058   -21.559    -0.000     3.529     0.000
  14      -0.100    -0.089     0.189     0.000     0.020    -0.000
  15      10.501    11.058   -21.559    -0.000     3.529     0.000
  16      -0.100    -0.089     0.189     0.000     0.020    -0.000
  17      -0.030    -0.041     0.071    -0.000    -0.201    -0.000
  18      -0.030    -0.041     0.071    -0.000    -0.201    -0.000
  19       0.063    -0.026    -0.037     0.000     0.145    -0.000
  20       0.063    -0.026    -0.037     0.000     0.145    -0.000
  21      -0.103    -0.060     0.163    -0.000     0.013     0.000
  22      -0.103    -0.060     0.163    -0.000     0.013     0.000
  23      -0.315    -0.164     0.480    -0.000     0.105     0.000
  24      -0.315    -0.164     0.480    -0.000     0.105     0.000
```

In LAK, every nucleus was given a gyromagnetic ratio of 1 MHz/T, so a coupling in MHz, times half of the cell's moment of 1.484 μB, is a field in tesla.

```
Fermi contact (isotropic) hyperfine coupling parameter (MHz)
 -------------------------------------------------------------
  ion      A_pw      A_1PS     A_1AE     A_1c      A_tot
 -------------------------------------------------------------
   1       2.346     2.339    12.684    -1.831    12.690
   2       0.004     0.004     0.035    -0.003     0.035
   3       0.004     0.004     0.035    -0.003     0.035
   4       2.346     2.339    12.684    -1.831    12.690
   5       2.437     2.431    12.355    -1.953    12.362
   6      -0.042    -0.042    -0.330     0.027    -0.330
   7      -0.042    -0.042    -0.330     0.027    -0.330
   8       2.437     2.431    12.355    -1.953    12.362
   9       0.061     0.062     1.517    -0.048     1.517
  10       0.061     0.062     1.517    -0.048     1.517
  11      -0.001    -0.002    -0.069     0.003    -0.069
  12      -0.001    -0.002    -0.069     0.003    -0.069
  13      13.305    13.286     3.219   -26.507     3.238
  14      -0.078    -0.078     0.072     0.159     0.072
  15      13.305    13.286     3.219   -26.507     3.238
  16      -0.078    -0.078     0.072     0.159     0.072
  17       0.050     0.049     0.870    -0.050     0.870
  18       0.050     0.049     0.870    -0.050     0.870
  19       0.021     0.020    -0.459    -0.025    -0.459
  20       0.021     0.020    -0.459    -0.025    -0.459
  21       0.009     0.009     0.498     0.006     0.498
  22       0.009     0.009     0.498     0.006     0.498
  23      -0.004    -0.004    -1.076    -0.005    -1.076
  24      -0.004    -0.004    -1.076    -0.005    -1.076

Dipolar hyperfine coupling parameters (MHz)
 ---------------------------------------------------------------------
  ion      A_xx      A_yy      A_zz      A_xy      A_xz      A_yz
 ---------------------------------------------------------------------
   1       3.089    -1.055    -2.034     0.000     0.158    -0.000
   2      -0.022    -0.032     0.054    -0.000    -0.061    -0.000
   3      -0.022    -0.032     0.054    -0.000    -0.061    -0.000
   4       3.089    -1.055    -2.034     0.000     0.158    -0.000
   5       3.187    -1.004    -2.183     0.000     0.524    -0.000
   6      -0.024     0.012     0.013    -0.000    -0.012    -0.000
   7      -0.024     0.012     0.013    -0.000    -0.012    -0.000
   8       3.187    -1.004    -2.183     0.000     0.524    -0.000
   9       0.240     0.062    -0.301     0.000    -0.041    -0.000
  10       0.240     0.062    -0.301     0.000    -0.041    -0.000
  11      -0.027    -0.021     0.048     0.000     0.023     0.000
  12      -0.027    -0.021     0.048     0.000     0.023     0.000
  13      10.652    11.200   -21.852    -0.000     3.513     0.000
  14      -0.096    -0.090     0.185     0.000     0.012    -0.000
  15      10.652    11.200   -21.852    -0.000     3.513     0.000
  16      -0.096    -0.090     0.185     0.000     0.012    -0.000
  17      -0.026    -0.025     0.051    -0.000    -0.252    -0.000
  18      -0.026    -0.025     0.051    -0.000    -0.252    -0.000
  19       0.076    -0.015    -0.062     0.000     0.194    -0.000
  20       0.076    -0.015    -0.062     0.000     0.194    -0.000
  21      -0.098    -0.097     0.196    -0.000     0.014     0.000
  22      -0.098    -0.097     0.196    -0.000     0.014     0.000
  23      -0.355    -0.219     0.574    -0.000     0.110     0.000
  24      -0.355    -0.219     0.574    -0.000     0.110     0.000
```

At Au2, atom 23 of the table, the tensor's principal values are 22.17, 43.42 and -65.60 V/Å². As 1 V/Å² is 10²⁰ V/m², Vzz = -6.560×10²¹ V/m², and η = |2.217 − (4.342)|/6.560 = 0.32. Its coupling is C_Q = eQVzz/h = 0.02418 × (547) × (-6.560) = -86.760 MHz.

| Site | Atoms | Vzz (10²¹ V/m²) | η |
| --- | --- | --- | --- |
| O1 | 2 | -4.351 ± 0.300 | 0.72 ± 0.02 |
| O2 | 2 | -11.614 ± 0.426 | 0.23 ± <0.01 |
| O3 | 2 | +3.955 ± 0.271 | 0.46 ± 0.13 |
| O4 | 2 | -11.487 ± 0.458 | 0.27 ± 0.01 |
| Na1 | 2 | -1.247 ± 0.031 | 0.32 ± 0.13 |
| Na2 | 2 | -1.134 ± 0.076 | 0.22 ± 0.01 |
| Cu1 | 2 | -3.871 ± 0.195 | 0.29 ± 0.06 |
| Cu2 | 2 | -14.132 ± 1.746 | 0.27 ± 0.01 |
| Ag1 | 2 | -11.264 ± 1.738 | 0.13 ± 0.05 |
| Ag2 | 2 | -8.522 ± 1.515 | 0.15 ± 0.05 |
| Au1 | 2 | -6.359 ± 0.083 | 0.31 ± 0.09 |
| Au2 | 2 | -6.560 ± 0.241 | 0.32 ± 0.13 |

| Site | Nucleus | C_Q (MHz) | Lines with no applied or hyperfine field (MHz) |
| --- | --- | --- | --- |
| O1 | ¹⁷O | +2.69 ± 0.19 | 0.59, 0.75 |
| O2 | ¹⁷O | +7.19 ± 0.26 | 1.14, 2.13 |
| O3 | ¹⁷O | -2.45 ± 0.17 | 0.44, 0.71 |
| O4 | ¹⁷O | +7.11 ± 0.28 | 1.15, 2.10 |
| Na1 | ²³Na | -3.14 ± 0.08 | 1.59 |
| Na2 | ²³Na | -2.85 ± 0.19 | 1.44 |
| Cu1 | ⁶³Cu | +20.59 ± 1.04 | 10.44 |
| Cu2 | ⁶³Cu | +75.2 ± 9.3 | 38.0 |
| Au1 | ¹⁹⁷Au | -84.1 ± 1.1 | 42.7 |
| Au2 | ¹⁹⁷Au | -86.8 ± 3.2 | 44.1 |

A contact field is the valence coupling A_tot and the core's A_1c together. The table's values are r²SCAN's, but for its last column. At Cu1 the field is (5.884 + (-24.533)) × 0.715 = -13.33 T. A negative field opposes the cell's net magnetic moment. Moments are those inside a sphere round each atom.

| Site | Moment (μB) | Valence part (T) | Core part (T) | Contact field (T) | Largest dipolar part (T) | Contact field in LAK (T) |
| --- | --- | --- | --- | --- | --- | --- |
| O1 | +0.112 | +8.80 | -1.42 | +7.38 ± 0.68 | +2.58 | +8.06 |
| O2 | +0.000 | +0.03 | +0.00 | +0.02 ± <0.01 | +0.08 | +0.02 |
| O3 | +0.117 | +8.50 | -1.51 | +6.99 ± 0.73 | +2.68 | +7.72 |
| O4 | -0.001 | -0.20 | +0.01 | -0.19 ± 0.04 | -0.03 | -0.22 |
| Na1 | +0.005 | +1.03 | -0.03 | +1.00 ± 0.09 | -0.21 | +1.09 |
| Na2 | +0.000 | -0.05 | +0.00 | -0.04 ± 0.01 | +0.04 | -0.05 |
| Cu1 | +0.462 | +4.20 | -17.53 | -13.33 ± 3.94 | -15.68 | -17.27 |
| Cu2 | -0.003 | +0.02 | +0.10 | +0.12 ± 0.05 | +0.14 | +0.17 |
| Ag1 | +0.004 | +0.76 | -0.04 | +0.71 ± 0.10 | +0.16 | +0.61 |
| Ag2 | +0.002 | -0.18 | -0.03 | -0.21 ± 0.15 | +0.12 | -0.36 |
| Au1 | +0.002 | +2.03 | +0.01 | +2.04 ± 1.67 | +0.12 | +0.37 |
| Au2 | +0.001 | +0.30 | +0.00 | +0.31 ± 1.11 | +0.35 | -0.80 |

## NaCuAgAuO2, polymorph F1, ordering F1-19

Within 0.02 Å its space group is P1, and its cell of 48 atoms has these vectors in Å, which fix x, y and z: a₁ = (5.6248, 0.0000, 0.0015); a₂ = (-2.7933, 5.9760, -0.0152); a₃ = (-0.0049, -0.2195, 18.8453). Each atom's number in VASP's tables for this cell (a supercell has its own), its site and its fractional coordinates are:

```
  1 O1    0.35101 0.94190 0.28059
  2 O2    0.67318 0.08538 0.44808
  3 O3    0.29077 0.81945 0.58375
  4 O4    0.70148 0.14249 0.71736
  5 O5    0.06222 0.36596 0.29230
  6 O6    0.97443 0.68609 0.42681
  7 O7    0.09178 0.42056 0.56198
  8 O8    0.91301 0.56636 0.72894
  9 O9    0.85070 0.94164 0.28074
 10 O10   0.17308 0.08517 0.44858
 11 O11   0.79014 0.81946 0.58388
 12 O12   0.20392 0.14293 0.71519
 13 O13   0.56251 0.36610 0.29215
 14 O14   0.47448 0.68614 0.42667
 15 O15   0.59200 0.42053 0.56204
 16 O16   0.41467 0.56572 0.72919
 17 Na1   0.95931 0.65960 0.30689
 18 Na2   0.30525 0.84801 0.70394
 19 Na3   0.07241 0.38273 0.43524
 20 Na4   0.69262 0.12259 0.57450
 21 Na5   0.45914 0.65946 0.30674
 22 Na6   0.19276 0.12296 0.57610
 23 Na7   0.80555 0.84948 0.70412
 24 Na8   0.57213 0.38273 0.43529
 25 Cu1   0.32391 0.88601 0.43806
 26 Cu2   0.05862 0.35482 0.72158
 27 Cu3   0.70639 0.15339 0.28790
 28 Cu4   0.94108 0.61983 0.57253
 29 Cu5   0.82398 0.88603 0.43804
 30 Cu6   0.20635 0.15337 0.28793
 31 Cu7   0.44095 0.61952 0.57249
 32 Cu8   0.55845 0.35498 0.72114
 33 Ag1   0.32013 0.87900 0.16503
 34 Ag2   0.94064 0.62143 0.84502
 35 Ag3   0.07535 0.39126 0.16981
 36 Ag4   0.06730 0.37304 0.94956
 37 Ag5   0.19174 0.11740 0.83928
 38 Ag6   0.82264 0.88315 0.16490
 39 Ag7   0.44339 0.62724 0.84497
 40 Ag8   0.57562 0.39203 0.16993
 41 Au1   0.69123 0.11524 0.84186
 42 Au2   0.31801 0.87734 0.94934
 43 Au3   0.69824 0.13549 0.06158
 44 Au4   0.94509 0.62948 0.06017
 45 Au5   0.82049 0.87741 0.94936
 46 Au6   0.19829 0.13589 0.06075
 47 Au7   0.56588 0.37318 0.94924
 48 Au8   0.44418 0.62788 0.06046
```

| Site | Atoms in the cell | Neighbours (within 1.2 times either atom's nearest, as they are or scaled by covalent radii, with no atom but hydrogen between; a cation among anions lists only those) |
| --- | --- | --- |
| O1 | 1 | 2 Cu at 1.89 Å; 1 Ag at 2.20 Å; 2 Na at 2.25–2.26 Å |
| O2 | 1 | 2 Cu at 1.85 Å; 3 Na at 2.28–2.39 Å |
| O3 | 1 | 2 Cu at 1.85 Å; 3 Na at 2.27–2.31 Å |
| O4 | 1 | 2 Cu at 1.89–1.90 Å; 2 Na at 2.26–2.26 Å; 1 Au at 2.35 Å; 1 Na at 2.69 Å |
| O5 | 1 | 2 Cu at 1.89 Å; 2 Na at 2.26–2.27 Å; 1 Ag at 2.32 Å; 1 Na at 2.69 Å |
| O6 | 1 | 2 Cu at 1.85 Å; 3 Na at 2.26–2.31 Å |
| O7 | 1 | 2 Cu at 1.85 Å; 3 Na at 2.28–2.40 Å |
| O8 | 1 | 2 Cu at 1.89 Å; 1 Ag at 2.21 Å; 2 Na at 2.25–2.26 Å |
| O9 | 1 | 2 Cu at 1.89 Å; 1 Ag at 2.21 Å; 2 Na at 2.25–2.26 Å |
| O10 | 1 | 2 Cu at 1.85 Å; 3 Na at 2.28–2.41 Å |
| O11 | 1 | 2 Cu at 1.85 Å; 3 Na at 2.27–2.31 Å |
| O12 | 1 | 2 Cu at 1.89–1.90 Å; 2 Na at 2.25–2.26 Å; 1 Ag at 2.35 Å; 1 Na at 2.62 Å |
| O13 | 1 | 2 Cu at 1.89 Å; 2 Na at 2.26–2.27 Å; 1 Ag at 2.31 Å; 1 Na at 2.70 Å |
| O14 | 1 | 2 Cu at 1.85 Å; 3 Na at 2.26–2.31 Å |
| O15 | 1 | 2 Cu at 1.85 Å; 3 Na at 2.28–2.40 Å |
| O16 | 1 | 2 Cu at 1.89–1.90 Å; 1 Ag at 2.21 Å; 2 Na at 2.25–2.26 Å |
| Na1 | 1 | 5 O at 2.25–2.27 Å |
| Na2 | 1 | 5 O at 2.25–2.27 Å |
| Na3 | 1 | 6 O at 2.28–2.69 Å |
| Na4 | 1 | 6 O at 2.28–2.69 Å |
| Na5 | 1 | 5 O at 2.25–2.27 Å |
| Na6 | 1 | 6 O at 2.28–2.62 Å |
| Na7 | 1 | 5 O at 2.25–2.27 Å |
| Na8 | 1 | 6 O at 2.28–2.70 Å |
| Cu1 | 1 | 4 O at 1.85–1.86 Å |
| Cu2 | 1 | 4 O at 1.90 Å |
| Cu3 | 1 | 4 O at 1.89 Å |
| Cu4 | 1 | 4 O at 1.85–1.86 Å |
| Cu5 | 1 | 4 O at 1.85–1.86 Å |
| Cu6 | 1 | 4 O at 1.89–1.90 Å |
| Cu7 | 1 | 4 O at 1.85–1.86 Å |
| Cu8 | 1 | 4 O at 1.89–1.89 Å |
| Ag1 | 1 | 1 O at 2.20 Å |
| Ag2 | 1 | 1 O at 2.21 Å |
| Ag3 | 1 | 1 O at 2.32 Å |
| Ag4 | 1 | 9 Au at 2.80–3.01 Å; 3 Ag at 2.85–2.93 Å |
| Ag5 | 1 | 1 O at 2.35 Å |
| Ag6 | 1 | 1 O at 2.21 Å |
| Ag7 | 1 | 1 O at 2.21 Å |
| Ag8 | 1 | 1 O at 2.31 Å |
| Au1 | 1 | 1 O at 2.35 Å |
| Au2 | 1 | 8 Au at 2.80–2.96 Å; 4 Ag at 2.83–3.01 Å |
| Au3 | 1 | 7 Au at 2.81–3.03 Å; 5 Ag at 2.85–2.92 Å |
| Au4 | 1 | 7 Au at 2.81–3.03 Å; 5 Ag at 2.84–2.93 Å |
| Au5 | 1 | 8 Au at 2.80–3.01 Å; 4 Ag at 2.84–2.96 Å |
| Au6 | 1 | 7 Au at 2.81–3.03 Å; 5 Ag at 2.86–2.91 Å |
| Au7 | 1 | 5 Ag at 2.80–2.91 Å; 7 Au at 2.90–3.01 Å |
| Au8 | 1 | 7 Au at 2.81–3.03 Å; 5 Ag at 2.83–2.93 Å |

The main run is in r²SCAN, on a 5×4×2 mesh of k-points. Its settings, its last cycles and its gradients are:

```
ENCUT = 600
LASPH = True
EDIFF = 9.6e-06
ISMEAR = 0
SIGMA = 0.1
ISPIN = 2
METAGGA = R2SCAN
LEFG = True
LHYPERFINE = True
NGYROMAG = 1 1 1 1 1

       N       E                     dE             d eps       ncg     rms          rms(c)
DAV:  21    -0.801304873062E+03   -0.20395E-04   -0.65561E-04 59565   0.372E-01    0.475E-02
DAV:  22    -0.801304892743E+03   -0.19681E-04   -0.13834E-04 50835   0.159E-01    0.259E-02
DAV:  23    -0.801304892998E+03   -0.25540E-06   -0.20037E-05 25950   0.869E-02
   1 F= -.80130489E+03 E0= -.80128514E+03  d E =-.395092E-01  mag=     2.7325

Electric field gradients (V/A^2)
---------------------------------------------------------------------
 ion       V_xx      V_yy      V_zz      V_xy      V_xz      V_yz
---------------------------------------------------------------------
   1      40.787   -27.154   -13.634     0.205    -0.095    23.233
   2      73.743    35.871  -109.614     0.125     0.055    25.963
   3      72.007    38.956  -110.963    -0.118    -0.002    27.036
   4      32.284   -38.127     5.843    -5.577     1.575   -11.752
   5      42.497   -29.140   -13.357     0.420     0.395    -7.175
   6      71.984    38.704  -110.688     0.137     0.002    27.132
   7      73.627    35.881  -109.508     0.110    -0.161    27.896
   8      41.654   -26.952   -14.702     4.738     2.371    24.010
   9      40.518   -27.160   -13.357    -0.917     0.335    23.282
  10      73.627    35.403  -109.030     0.144     0.080    27.950
  11      71.933    38.836  -110.768     0.478     0.017    27.515
  12      44.354   -26.260   -18.094     5.276    -0.396    -4.151
  13      42.371   -29.283   -13.088    -0.638    -0.105    -7.779
  14      71.997    38.521  -110.518     0.181    -0.031    27.383
  15      73.564    35.768  -109.333     0.124     0.243    27.625
  16      41.845   -27.143   -14.703    -5.715    -2.059    22.127
  17       4.146   -12.089     7.943     0.583    -0.208     0.989
  18       3.964   -12.510     8.546     0.559    -0.351     0.978
  19       6.210   -11.698     5.488     0.556    -0.158     1.610
  20       6.137   -11.814     5.676     0.576    -0.090     1.675
  21       4.122   -12.129     8.007     0.469    -0.191     0.980
  22       6.741   -11.099     4.359     0.566    -0.109     1.580
  23       3.917   -12.459     8.542     0.455     0.251     1.155
  24       6.168   -11.747     5.579     0.618    -0.097     1.623
  25      50.172    82.046  -132.217     0.402    -0.091    36.281
  26      12.038    24.167   -36.206     2.136     0.486     7.619
  27      12.789    24.738   -37.527     0.430    -0.088     6.444
  28      50.647    82.700  -133.347     0.383     0.056    36.893
  29      50.160    82.037  -132.198     0.496     0.375    36.279
  30      12.854    24.406   -37.259     0.755     0.099     6.398
  31      50.550    82.482  -133.032     0.457     0.222    36.782
  32      16.025    28.055   -44.080    -1.173    -0.451     8.933
  33      53.205    52.472  -105.677    -1.553     0.547   -30.301
  34      57.016    48.217  -105.233   -10.595     4.357   -28.374
  35      40.988    40.755   -81.743    -0.480    -0.084    10.536
  36      -9.198     3.083     6.115    -6.940    -8.183    -4.139
  37       9.560    54.890   -64.449    -6.991    -4.376    15.161
  38      53.597    52.166  -105.763    -2.549     0.663   -23.548
  39      57.024    43.327  -100.350     7.293    -3.662   -31.720
  40      39.029    45.354   -84.383    -1.597    -0.153    12.157
  41      64.212    90.900  -155.112    16.336     5.233    35.567
  42     -51.888    41.632    10.255   -20.997    18.622     1.780
  43     -58.593    12.782    45.811    -3.238   -13.009    -7.549
  44     -50.899    37.299    13.600   -19.391   -13.305    10.939
  45     -52.754    46.734     6.020     8.261   -23.792    11.213
  46     -45.698    20.458    25.240   -22.125    16.905    -7.984
  47      15.320     3.847   -19.167    -8.908    21.107    -5.947
  48     -52.345    34.267    18.078    -0.767    12.414    -4.158
```

For an error bar it is repeated in LAK, on a 5×4×2 mesh of k-points. Its settings, its last cycles and its gradients are:

```
ENCUT = 600
LASPH = True
EDIFF = 9.6e-06
ISMEAR = 0
SIGMA = 0.1
ISPIN = 2
METAGGA = LAK
LEFG = True
LHYPERFINE = True
NGYROMAG = 1 1 1 1 1

       N       E                     dE             d eps       ncg     rms          rms(c)
DAV:  23     0.655070489276E+03   -0.36155E-04   -0.28233E-05 27240   0.969E-02    0.151E-02
DAV:  24     0.655070473885E+03   -0.15391E-04   -0.12604E-05 22440   0.415E-02    0.926E-03
DAV:  25     0.655070467359E+03   -0.65267E-05   -0.81157E-06 21585   0.404E-02
   1 F= 0.65507047E+03 E0= 0.65509016E+03  d E =-.393768E-01  mag=     2.8222

Electric field gradients (V/A^2)
---------------------------------------------------------------------
 ion       V_xx      V_yy      V_zz      V_xy      V_xz      V_yz
---------------------------------------------------------------------
   1      38.899   -27.057   -11.842     0.299    -0.117    20.884
   2      71.082    34.000  -105.082     0.126     0.045    24.321
   3      69.470    37.144  -106.614    -0.097     0.017    26.017
   4      30.736   -38.438     7.702    -6.208     1.267   -10.722
   5      39.836   -29.666   -10.170     0.510     0.413    -6.540
   6      69.457    36.942  -106.399     0.127    -0.003    26.162
   7      70.971    34.017  -104.987     0.101    -0.172    26.197
   8      40.359   -26.932   -13.426     5.452     2.360    21.801
   9      38.546   -27.107   -11.439    -0.965     0.367    20.929
  10      70.958    33.548  -104.506     0.142     0.067    26.215
  11      69.393    37.023  -106.417     0.442    -0.017    26.488
  12      42.450   -27.128   -15.322     5.998    -0.137    -3.804
  13      39.873   -29.730   -10.143    -0.718    -0.196    -7.078
  14      69.466    36.761  -106.227     0.166    -0.033    26.389
  15      70.913    33.913  -104.826     0.135     0.238    25.951
  16      40.546   -27.449   -13.097    -6.355    -2.097    19.520
  17       3.419   -12.296     8.877     0.590    -0.209     1.291
  18       3.231   -12.714     9.483     0.576    -0.352     1.290
  19       5.835   -10.898     5.063     0.536    -0.150     1.796
  20       5.776   -11.016     5.240     0.550    -0.085     1.876
  21       3.395   -12.333     8.938     0.475    -0.185     1.284
  22       6.353   -10.312     3.959     0.547    -0.105     1.776
  23       3.187   -12.674     9.487     0.458     0.249     1.469
  24       5.796   -10.942     5.146     0.594    -0.088     1.810
  25      56.727    91.678  -148.405     0.256    -0.120    40.472
  26      12.102    27.464   -39.566     2.014     0.406     7.892
  27      13.243    28.164   -41.407     0.393    -0.024     6.679
  28      57.294    92.408  -149.702     0.131     0.055    41.094
  29      56.707    91.664  -148.371     0.360     0.477    40.471
  30      13.246    27.685   -40.930     0.714     0.115     6.640
  31      57.190    92.156  -149.346     0.196     0.264    40.973
  32      17.512    32.664   -50.176    -0.953    -0.324     9.461
  33      63.248    59.419  -122.667    -1.567     0.430   -34.806
  34      66.904    55.366  -122.270   -12.239     5.286   -33.104
  35      48.689    47.767   -96.456    -0.335     0.074    12.567
  36     -11.660     1.964     9.696    -7.174    -9.857    -5.938
  37      11.298    64.895   -76.193    -7.863    -5.215    17.922
  38      63.379    59.257  -122.637    -2.459     0.843   -26.659
  39      66.870    49.600  -116.470     9.081    -4.614   -36.343
  40      47.174    52.608   -99.782    -1.746    -0.173    14.171
  41      73.529    98.619  -172.148    17.678     4.838    37.667
  42     -52.784    41.568    11.216   -22.935    19.774     2.880
  43     -63.668    11.721    51.947    -2.777   -12.988    -9.850
  44     -52.161    39.686    12.475   -21.561   -14.163    14.535
  45     -54.329    47.370     6.959     9.628   -25.805    14.757
  46     -48.590    21.489    27.101   -23.598    17.486   -10.156
  47      17.293     1.652   -18.946    -9.338    23.072    -7.202
  48     -54.136    36.403    17.733     0.424    13.068    -1.902
```

Further known sources of error: the PAW files or their frozen cores.
